# The study of a defect in HSE06 for RbSbBr6: Rb3Sb5Br28

Its self-consistent runs, the preliminary ones and those for corrections included. Energies and band edges depend on the cutoff and k-points, and different programs and functionals share no zero. A gap that is reported also takes in k-points off these meshes
| Program | Functional | Cutoff (eV) | Cell | Å³/atom | k-points | Energy (eV) | Band edges on its mesh (eV) | Pressure (GPa) | Largest force (eV/Å) |
| --- | --- | --- | --- | --- | --- | --- | --- | --- | --- |
| Our DFT code | r2scan+rvv10 | 500 | Rb2Sb2Br12 | 32.400 | 9 | −53059.55749 | 2.4391 3.7762 | −0.101 | 0.0122 |
| Our DFT code | r2scan+rvv10 | 500 | Rb2Sb2Br12 | 32.240 | 9 | −53059.55822 | 2.4926 3.8377 | 0.002 | 0.0049 |
| Our DFT code | r2scan+rvv10 | 500 | Rb2Sb2Br12 | 32.240 | 23 | −53059.55885 | 2.4971 3.8377 | 0.002 | 0.0051 |
| Our DFT code | r2scan (the frozen core as stored) | 500 | Rb2Sb2Br12 | 32.240 | 9 | −53083.01092 | 2.4963 3.8516 | 0.744 | 0.0215 |
| Our DFT code | r2scan (the frozen core as stored) | 500 | Rb2Sb2Br12 | 32.240 | 23 | −53083.01151 | 2.5008 3.8516 | 0.744 | 0.0211 |
| Our DFT code | r2scan (the frozen core as stored) | 500 | Rb2Sb2Br12 | 32.240 | 23 | −53083.01151 | 2.5008 3.8516 |  |  |
| Our DFT code | hse06 (the frozen core as stored) | 500 | Rb2Sb2Br12 | 32.240 | 6 | −52950.14291 | 2.0211 4.0613 |  |  |
| Our DFT code | r2scan (the frozen core as stored) | 500 | Rb2Sb2Br12 | 32.240 | 18 | −53083.01143 | 2.5000 3.8516 | 0.744 | 0.0212 |
| VASP | r2scan | 330 | Rb2Sb2Br12 | 32.240 | 18 | −252.77027 |  | 0.717 | 0.0326 |
| VASP | r2scan+rvv10 | 330 | Rb2Sb2Br12 | 32.240 | 18 | −249.60330 |  | 0.083 | 0.0077 |
| Our DFT code | r2scan | 500 | Rb2Sb2Br12 | 32.240 | 9 | −53083.01697 | 2.5028 3.8600 | 0.761 | 0.0182 |
| Our DFT code | r2scan | 500 | Rb2Sb2Br12 | 32.240 | 23 | −53083.01756 | 2.5072 3.8600 | 0.761 | 0.0178 |
| Our DFT code | r2scan | 500 | Rb2Sb2Br12 | 32.240 | 9 | −53083.01697 | 2.5028 3.8600 |  |  |
| Our DFT code | r2scan | 500 | Rb2Sb2Br12 | 32.240 | 18 | −53083.01748 | 2.5065 3.8600 |  |  |

Its other runs
| Program | Run | Functional | Cutoff or basis | Atoms | k-mesh | Charge | Energy (eV) | Levels round the gap (eV) |
| --- | --- | --- | --- | --- | --- | --- | --- | --- |
| VASP | supercell | pbesol | 300 eV | 48 | one point |  | −136.72745 | −0.162 −0.159 1.093 1.109 |
| VASP | supercell | pbesol | 300 eV | 48 | one point | +1 | −141.33489 | −0.023 −0.006 1.165 1.192 |
| VASP | supercell | pbesol | 300 eV | 48 | one point | -1 | −139.22133 | 0.114 0.958 1.115 1.185 |
| VASP | supercell | pbesol | 300 eV | 48 | one point | -1 | −139.22235 | 0.088 0.958 1.105 1.193 |
| VASP | supercell | pbesol | 300 eV | 48 | one point | -1 | −139.22186 | 0.095 0.961 1.107 1.184 |
| VASP | supercell | pbesol | 300 eV | 48 | one point | -1 | −139.22501 | 0.114 0.960 1.115 1.190 |
| VASP | supercell | pbesol | 300 eV | 48 | one point | -1 | −139.19914 | 0.106 0.976 1.109 1.197 |
| VASP | supercell | pbesol | 300 eV | 48 | one point |  | −140.23910 | 0.013 1.037 1.116 1.201; 0.000 0.025 1.093 1.161 |
| VASP | supercell | pbesol | 300 eV | 48 | one point |  | −140.24138 | 0.014 1.031 1.121 1.200; 0.002 0.027 1.094 1.160 |
| VASP | supercell | r2scan+rvv10 | 330 eV | 48 | one point |  | −748.86681 | −0.475 −0.472 1.103 1.115 |
| VASP | supercell | r2scan+rvv10 | 330 eV | 48 | one point | +1 | −764.97471 | −0.331 −0.316 1.176 1.191 |
| VASP | supercell distorted for a carrier | pbesol | 300 eV | 48 | one point | +1 | −141.11137 | −0.008 0.024 0.679 1.206 |
| VASP | supercell distorted for a carrier | pbesol | 300 eV | 48 | one point | +1 | −141.11556 | −0.013 0.028 0.684 1.200 |
| VASP | supercell distorted for a carrier | pbesol | 300 eV | 48 | one point | +1 | −141.11028 | −0.001 0.033 0.706 1.176 |
| VASP | supercell distorted for a carrier | r2scan+rvv10 | 330 eV | 48 | one point | +1 | −764.68349 | −0.310 −0.267 0.555 1.216 |
| VASP | supercell | pbesol | 300 eV | 48 | one point | +1 | −141.33605 | −0.025 −0.009 1.150 1.185 |
| VASP | supercell | pbesol | 300 eV | 48 | one point |  | −136.72557 | −0.162 −0.159 1.095 1.111 |
| VASP | supercell | hse06 | 330 eV | 48 | one point | +1 | −163.04441 | −0.810 −0.790 1.410 1.425 |
| VASP | supercell | hse06 | 330 eV | 48 | one point |  | −158.64918 | −0.952 −0.951 1.347 1.352 |
